# Thermal conductivity of the lattice: LiInAgAuI6, polymorph S96

The nominal charges in LiInAgAuI6 are Li +1, In +3, Ag +1, Au +1 and I -1.

Thermal conductivity of the lattice of polymorph S96, from three-phonon and isotope scattering in the learned potential (phono3py, relaxation times, with the terms between branches)
| T (K) | Mean over directions (W/(m K)) | Share from coherence between branches |
| --- | --- | --- |
| 100 | 0.269 | 31% |
| 200 | 0.197 | 52% |
| 300 | 0.174 | 64% |
| 600 | 0.154 | 79% |
| 900 | 0.150 | 86% |

At 300 K, in W/(m K)
| Mean | Error bar | Along a | Along b | Along c | Mean with 30 nm grains |
| --- | --- | --- | --- | --- | --- |
| 0.174 | ±0.007 | 0.218 | 0.163 | 0.151 | 0.165 |

Sources of the error bar of S96, added in quadrature
| Source | Arithmetic | Change (W/(m K)) |
| --- | --- | --- |
| Mesh, carried on to an endless one | (0.174 − 0.171)/(∛(160/48) − 1) | 0.006 |
| Range of the constants | 0.168 − 0.171 | −0.003 |

The conductivity of S96 by mesh, at 300 K in W/(m K)
| Run | Wave vectors | Of those, on the line through Γ along the cell's longest repeat | Along that repeat | Along a | Along b | Along c | Mean | Largest share of the particle part in one mode and its images |
| --- | --- | --- | --- | --- | --- | --- | --- | --- |
| Main | 160 | 2 | 0.150 | 0.218 | 0.163 | 0.151 | 0.174 | 3% |
| Second run | 189 | 3 | 0.161 | 0.216 | 0.160 | 0.162 | 0.176 | 3% |

Diffusivity κ/C and effusivity √(κC) of S96, from the mean conductivity and the harmonic heat capacity
| T (K) | κ (W/(m K)) | C (MJ/(m³ K)) | Diffusivity (mm²/s) | Effusivity (W √s/(m² K)) |
| --- | --- | --- | --- | --- |
| 100 | 0.269 | 0.926 | 0.290 | 500 |
| 300 | 0.174 | 1.11 | 0.157 | 440 |
| 600 | 0.154 | 1.13 | 0.136 | 420 |

The modes of S96 at 300 K, with medians weighted by the heat carried as particles
| Median frequency (THz) | Speed (km/s) | Lifetime (ps) | Mean free path (nm) |
| --- | --- | --- | --- |
| 0.5 | 0.68 | 5.2 | 3.3 |

Anharmonicity of S96
| T (K) | Width ÷ frequency, capped at 100%, mean by heat capacity | Heat capacity in overdamped modes | Anharmonic share of the rms force |
| --- | --- | --- | --- |
| 100 | 2.6% | 0.0% | 23% |
| 300 | 7.3% | 0.0% | 37% |
| 600 | 14.5% | 0.0% | 64% |

Limits and warnings
The bar is the mean's alone, and covers the mesh and the range of the third-order constants, but those constants weren't tested against DFT for S96. It doesn't cover the harmonic supercell's size, four-phonon scattering, the shift of frequencies with temperature or defects, which may matter more.
The main mesh of S96 misses the sound waves that run straight along the cell's longest repeat. It gives 0.150 W/(m K) that way at 300 K, against 0.161 on 189 wave vectors, which include them, and the mean goes from 0.174 to 0.176. A mesh that is fine along that line and coarse across it can overstate those waves instead. The bar doesn't cover this, and the anisotropy and the course with temperature in that direction are no surer than these differences.
The formula for the coherence counts beating within one layer, chain or molecular unit as flow, even where no force joins that unit to the next. So it can overstate the conductivity across weak bonds, and with it the mean, which the bar doesn't cover.
For these phonons DFT's structure of S96 was relaxed afresh in the learned potential, which changed it by −3.0% in volume and up to 0.60 Å in an atom's place. The phonons are those of the result, which can differ from the search's structure too.
In S96 64% of the rms force at 600 K isn't harmonic, so its values at that temperature and above are rough.
For Ag in S96 61% of the rms force isn't harmonic at 300 K, so that element's motion is rough from there.
No separate long-range electric term is added to the phonons, so the splitting of longitudinal from transverse optical modes is missing at Γ and rough near it.
The values are for a perfect crystal, and assume that the phase survives at each temperature.

Wall time and hardware
The test of anharmonicity, the third-order constants and phono3py's three runs, in the learned potential, for S96 (40 atoms in the cell): 2,058 s on one H100 and 20 CPU cores, both shared with up to five other calculations.
The test of anharmonicity, the third-order constants and phono3py's three runs, in the learned potential, again for S96, with 189 wave vectors on the finest mesh: 2,184 s on one H100 and 20 CPU cores, both shared with up to five other calculations.

These are the first run's values. A later calculation replaces them, with sampled wave vectors in place of the mesh and damped
  oscillators in place of Lorentzian lines. The Lorentzians overstate the terms between branches, most of all when hot, which the
  bars here don't cover.

Further known sources of error: the Lorentzian lines, which overstate the terms between branches; the mesh of k-points or wave vectors.
